# The linear electro-optic effect: In4TeCl16, polymorph S8

The nominal charges in In4TeCl16 are In +3, Te +4 and Cl -1.

The modes are from r²SCAN+rVV10, and the response to a field from r²SCAN, in our DFT code.

A field changes the inverse of ε∞ by r times the field, which is the linear electro-optic effect. In a field too fast for the crystal to change its shape, r has two parts. The electrons' is −4d/n⁴ along a principal axis, from the second-harmonic tensor d that was calculated with the piezoelectricity. In pm/V, with the light's pairs xx, yy, zz, yz, xz and xy as rows and the field along x, y and z as columns, it is:

```
 0.000  -0.010   0.000
 0.000  -0.033   0.000
 0.000  -0.020   0.000
 0.013   0.000  -0.022
 0.000   0.014   0.000
-0.010   0.000   0.015
```

The ions' part comes from modes that both carry a dipole p and have a Raman tensor R. A field E moves the mode by p·E/ω², which changes ε∞ by 4πR/V times that. The dipoles and tensors are those calculated for the infrared and Raman spectra. Each mode gives the following to r₆₃, the largest entry of the whole, and to its own largest entry, in pm/V:

| cm⁻¹ | Symmetry | Size of p (e/√amu) | Size of R (Å²/√amu) | To r₆₃ | Its largest |
| --- | --- | --- | --- | --- | --- |
| 16.7 | A | 0.0072 | 0.063 | 0.0000 | 0.0279 |
| 17.8 | B | 0.0031 | 0.151 | 0.0163 | 0.0259 |
| 18.6 | B | 0.0407 | 0.069 | 0.1778 | 0.1778 |
| 18.8 | A | 0.0026 | 0.140 | 0.0000 | 0.0250 |
| 31.8 | A | 0.0026 | 0.103 | 0.0000 | 0.0087 |
| 33.4 | B | 0.0050 | 0.366 | -0.0268 | 0.0268 |
| 36.5 | B | 0.0052 | 0.773 | 0.0552 | 0.0552 |
| 37.1 | B | 0.0174 | 0.189 | 0.0358 | 0.0359 |
| 37.7 | A | 0.0009 | 0.212 | 0.0000 | 0.0032 |
| 42.9 | B | 0.0293 | 0.828 | -0.2561 | 0.2561 |
| 44.3 | A | 0.0094 | 0.202 | 0.0000 | 0.0171 |
| 47.2 | B | 0.1484 | 0.104 | 0.1575 | 0.1575 |
| 49.0 | B | 0.0678 | 0.514 | -0.3239 | 0.3239 |
| 51.4 | A | 0.0099 | 0.260 | 0.0000 | 0.0183 |
| 52.9 | B | 0.0558 | 0.093 | -0.0389 | 0.0389 |
| 54.0 | B | 0.2636 | 0.132 | 0.2281 | 0.2281 |
| 59.8 | A | 0.0021 | 0.675 | 0.0000 | 0.0103 |
| 66.1 | A | 0.0141 | 0.052 | 0.0000 | 0.0033 |
| 68.2 | B | 0.0280 | 0.065 | 0.0086 | 0.0086 |
| 68.2 | A | 0.0039 | 0.080 | 0.0000 | 0.0012 |
| 73.6 | B | 0.0073 | 1.013 | 0.0079 | 0.0261 |
| 77.3 | A | 0.0129 | 0.715 | 0.0000 | 0.0423 |
| 82.4 | A | 0.0212 | 0.200 | 0.0000 | 0.0149 |
| 83.0 | B | 0.0151 | 0.431 | -0.0056 | 0.0168 |
| 84.0 | B | 0.0244 | 0.279 | -0.0191 | 0.0191 |
| 84.1 | A | 0.0200 | 0.099 | 0.0000 | 0.0052 |
| 85.0 | B | 0.0146 | 0.329 | 0.0099 | 0.0099 |
| 85.9 | A | 0.0033 | 0.466 | 0.0000 | 0.0038 |
| 86.0 | B | 0.0273 | 0.218 | 0.0116 | 0.0123 |
| 87.5 | A | 0.0104 | 0.684 | 0.0000 | 0.0161 |
| 89.3 | B | 0.0225 | 0.384 | -0.0034 | 0.0186 |
| 91.4 | A | 0.0120 | 0.282 | 0.0000 | 0.0096 |
| 91.6 | B | 0.0090 | 0.320 | 0.0000 | 0.0067 |
| 95.7 | A | 0.0087 | 0.278 | 0.0000 | 0.0047 |
| 97.8 | B | 0.0517 | 0.161 | 0.0043 | 0.0136 |
| 97.9 | A | 0.0145 | 0.284 | 0.0000 | 0.0102 |
| 98.5 | B | 0.0670 | 0.477 | 0.0170 | 0.0700 |
| 98.9 | B | 0.1265 | 0.556 | -0.0029 | 0.1330 |
| 100.1 | A | 0.0218 | 1.418 | 0.0000 | 0.0822 |
| 101.3 | A | 0.0060 | 0.194 | 0.0000 | 0.0026 |
| 102.6 | B | 0.0702 | 1.253 | 0.0425 | 0.1225 |
| 107.9 | A | 0.0200 | 0.120 | 0.0000 | 0.0048 |
| 109.0 | A | 0.0723 | 0.216 | 0.0000 | 0.0309 |
| 110.1 | B | 0.1031 | 0.270 | 0.0243 | 0.0394 |
| 114.1 | B | 0.0348 | 0.385 | -0.0168 | 0.0168 |
| 117.1 | B | 0.7654 | 0.091 | 0.0248 | 0.0982 |
| 117.8 | A | 0.6294 | 0.371 | 0.0000 | 0.4201 |
| 118.1 | A | 0.1602 | 0.248 | 0.0000 | 0.0588 |
| 118.1 | B | 0.1926 | 0.093 | 0.0164 | 0.0213 |
| 119.8 | A | 0.2520 | 0.255 | 0.0000 | 0.1379 |
| 122.5 | B | 0.3579 | 0.103 | 0.0536 | 0.0536 |
| 125.1 | A | 0.0320 | 1.854 | 0.0000 | 0.0986 |
| 126.2 | B | 0.3958 | 0.095 | 0.0026 | 0.0470 |
| 131.3 | A | 0.0154 | 0.528 | 0.0000 | 0.0097 |
| 131.3 | B | 0.0372 | 0.316 | -0.0022 | 0.0134 |
| 131.5 | A | 0.0353 | 0.138 | 0.0000 | 0.0072 |
| 131.5 | B | 0.0472 | 0.482 | 0.0001 | 0.0262 |
| 133.7 | B | 0.1780 | 0.712 | 0.0103 | 0.1409 |
| 135.5 | B | 0.3269 | 0.086 | -0.0314 | 0.0314 |
| 136.4 | A | 0.0007 | 0.300 | 0.0000 | 0.0003 |
| 137.9 | B | 0.2237 | 0.442 | -0.0191 | 0.1017 |
| 138.1 | A | 0.0019 | 0.136 | 0.0000 | 0.0003 |
| 142.3 | A | 0.0617 | 2.534 | 0.0000 | 0.1502 |
| 144.5 | A | 0.0754 | 1.623 | 0.0000 | 0.1269 |
| 146.5 | B | 0.0233 | 0.138 | 0.0006 | 0.0023 |
| 146.8 | A | 0.0350 | 2.673 | 0.0000 | 0.1342 |
| 177.7 | B | 0.0062 | 0.122 | -0.0004 | 0.0004 |
| 178.6 | B | 0.0449 | 0.199 | 0.0033 | 0.0048 |
| 178.7 | A | 0.0564 | 0.178 | 0.0000 | 0.0060 |
| 179.1 | A | 0.0760 | 0.152 | 0.0000 | 0.0057 |
| 181.3 | A | 0.0371 | 0.156 | 0.0000 | 0.0043 |
| 184.3 | B | 0.0207 | 0.095 | -0.0003 | 0.0013 |
| 185.6 | A | 0.2106 | 0.183 | 0.0000 | 0.0171 |
| 189.4 | A | 0.1836 | 0.212 | 0.0000 | 0.0233 |
| 190.6 | B | 0.0128 | 0.199 | 0.0012 | 0.0012 |
| 211.2 | B | 0.1541 | 0.181 | -0.0125 | 0.0125 |
| 212.0 | A | 0.6638 | 0.147 | 0.0000 | 0.0461 |
| 214.6 | B | 0.6831 | 0.075 | 0.0044 | 0.0219 |
| 216.3 | A | 0.0304 | 0.129 | 0.0000 | 0.0022 |
| 222.7 | B | 0.0604 | 0.802 | 0.0131 | 0.0184 |
| 222.8 | A | 0.0175 | 0.278 | 0.0000 | 0.0025 |
| 227.4 | B | 0.0297 | 1.158 | 0.0138 | 0.0138 |
| 229.4 | B | 0.3892 | 1.546 | -0.2622 | 0.2622 |
| 230.2 | A | 0.1242 | 0.210 | 0.0000 | 0.0102 |
| 234.1 | A | 0.1707 | 0.119 | 0.0000 | 0.0079 |
| 234.2 | B | 0.8465 | 0.262 | 0.0828 | 0.0828 |
| 234.6 | A | 0.4404 | 0.113 | 0.0000 | 0.0202 |
| 235.9 | B | 0.1004 | 0.246 | -0.0101 | 0.0101 |
| 237.2 | A | 0.8587 | 0.396 | 0.0000 | 0.1362 |
| 237.9 | B | 0.3215 | 0.478 | 0.0626 | 0.0626 |
| 244.0 | B | 0.8027 | 0.391 | 0.0965 | 0.0965 |
| 250.0 | A | 0.0215 | 4.472 | 0.0000 | 0.0306 |
| 252.4 | A | 0.2067 | 2.008 | 0.0000 | 0.1394 |
| 253.0 | A | 0.0198 | 1.422 | 0.0000 | 0.0096 |
| 253.2 | B | 0.1060 | 0.196 | -0.0073 | 0.0073 |
| 254.6 | A | 0.0717 | 0.568 | 0.0000 | 0.0109 |
| 256.5 | A | 0.0060 | 0.511 | 0.0000 | 0.0007 |
| 256.7 | B | 0.1224 | 0.354 | 0.0143 | 0.0143 |
| 261.9 | B | 0.0962 | 0.444 | -0.0132 | 0.0132 |
| 262.6 | A | 0.0513 | 0.699 | 0.0000 | 0.0103 |
| 267.1 | B | 0.0024 | 0.677 | 0.0004 | 0.0004 |
| 268.5 | B | 0.0495 | 0.095 | -0.0003 | 0.0015 |
| 271.0 | A | 0.0131 | 7.694 | 0.0000 | 0.0338 |
| 273.2 | A | 0.0025 | 0.585 | 0.0000 | 0.0004 |
| 273.6 | A | 0.0017 | 1.927 | 0.0000 | 0.0011 |
| 273.7 | B | 0.0300 | 0.143 | -0.0010 | 0.0010 |
| 274.0 | B | 0.0116 | 0.303 | 0.0004 | 0.0010 |
| 274.1 | A | 0.0538 | 0.797 | 0.0000 | 0.0147 |
| 276.5 | B | 0.0262 | 0.686 | -0.0022 | 0.0050 |
| 282.8 | A | 0.0303 | 1.433 | 0.0000 | 0.0152 |
| 282.9 | B | 0.8713 | 0.286 | -0.0112 | 0.0689 |
| 286.7 | B | 0.1348 | 0.697 | 0.0034 | 0.0243 |
| 286.9 | A | 0.0217 | 0.821 | 0.0000 | 0.0045 |
| 288.3 | B | 0.1742 | 0.966 | 0.0122 | 0.0456 |
| 288.5 | B | 0.0440 | 0.504 | -0.0041 | 0.0041 |
| 288.6 | A | 0.0008 | 0.838 | 0.0000 | 0.0001 |
| 290.7 | B | 0.0571 | 0.132 | 0.0017 | 0.0017 |
| 290.8 | A | 0.0001 | 0.709 | 0.0000 | 0.0000 |
| 303.2 | A | 0.0089 | 0.157 | 0.0000 | 0.0003 |
| 337.7 | B | 0.0052 | 5.255 | -0.0035 | 0.0035 |
| 352.0 | A | 0.4476 | 0.961 | 0.0000 | 0.0947 |
| 352.1 | B | 0.5119 | 0.121 | -0.0009 | 0.0091 |
| 355.3 | A | 0.0476 | 7.828 | 0.0000 | 0.0591 |

Together with the electrons' part, the tensor at zero strain is:

```
 0.000  -0.028   0.000
 0.000  -0.031   0.000
 0.000  -0.089   0.000
-0.025   0.000  -0.100
 0.000   0.005   0.000
-0.030   0.000   0.155
```

So r₆₃ is 0.015 from the electrons plus 0.140 from the ions, or 0.155 pm/V. The bound on d gives an error of 0.001, an error of 0.547 Å² in each atom's Raman slopes 0.474, the tests of the frequencies 0.000 and the error of ε∞ 0.002, which is 0.474 in quadrature. A slow field also strains the crystal, which adds a part that isn't included. The light's frequency is taken as zero.

The error bars are numerical, and rounded up. They leave out the functional's own error, which is usually the larger, and all effects of temperature.
